# The insertion of one atom for F2-1: FeCuNiO3

Its self-consistent runs, the preliminary ones and those for corrections included. Energies and band edges depend on the program, functional, cutoff and k-points
| Program | Functional | Cutoff (eV) | Cell | Å³/atom | k-points | Energy (eV) | Pressure (GPa) | Largest force (eV/Å) |
| --- | --- | --- | --- | --- | --- | --- | --- | --- |
| VASP | r2scan+rvv10 (spin) | 600 | Cu5Ni4Fe4O12 | 10.455 | 8 | −259.13496 | −0.288 | 0.8970 |
| VASP | r2scan+rvv10 (spin) | 600 | Cu5Ni4Fe4O12 | 10.455 | 8 | −259.13496 | −0.304 | 0.8951 |
| VASP | r2scan+rvv10 (spin) | 600 | Cu5Ni4Fe4O12 | 10.417 | 8 | −259.31533 | 0.010 | 0.0262 |
| VASP | r2scan+rvv10 (spin) | 600 | Cu5Ni4Fe4O12 | 10.429 | 10 | −258.99096 | −0.543 | 0.9620 |
| VASP | r2scan+rvv10 (spin) | 600 | Cu5Ni4Fe4O12 | 10.429 | 10 | −258.99096 | −0.541 | 0.9580 |
| VASP | r2scan+rvv10 (spin) | 600 | Cu5Ni4Fe4O12 | 10.389 | 10 | −259.27072 | −0.058 | 0.0197 |
| VASP | r2scan+rvv10 (spin) | 600 | Cu5Ni4Fe4O12 | 10.415 | 8 | −259.31457 | 0.119 | 0.0154 |
| VASP | r2scan+rvv10 (spin) | 600 | Cu5Ni4Fe4O12 | 10.410 | 10 | −259.31502 | −0.022 | 0.0175 |
| VASP | r2scan+rvv10 (spin) | 600 | Cu5Ni4Fe4O12 | 10.413 | 8 | −259.31510 | −0.020 | 0.0065 |
| VASP | r2scan+rvv10 (spin) | 600 | Cu5Ni4Fe4O12 | 10.413 | 16 | −259.32259 | 0.022 | 0.0160 |
| VASP | r2scan+rvv10 (spin) | 600 | Cu4Ni4Fe4O12 | 10.482 | 8 | −250.78572 | −0.034 | 0.0116 |
| VASP | r2scan+rvv10 (spin) | 600 | Cu4Ni4Fe4O12 | 10.482 | 16 | −250.78949 | 0.030 | 0.0128 |
| VASP | r2scan+rvv10 (spin) | 600 | Cu5Ni4Fe4O12 | 10.413 | 16 | −259.32260 | 0.050 | 0.0170 |
